# Carrier masses: K12Mg4Zn3Sn5F36, polymorph F2

The nominal charges in K12Mg4Zn3Sn5F36 are K +1, Mg +2, Zn +2, Sn +2 and F -1.

Band edges (VASP, r²SCAN without spin–orbit coupling; interpolated by BoltzTraP2)
| State | Share that it stands for at 300 K | k-points | Valence top (eV) | Conduction bottom (eV) | Gap (eV) | Fit's miss at held-out points (meV) |
| --- | --- | --- | --- | --- | --- | --- |
| F2-1 | 0.29 | 128 | 1.760 | 4.717 | 2.957 | 0.3 |
| F2-7 | 0.55 | 76 | 1.756 | 4.741 | 2.984 | 0.3 |

Effective masses at 300 K and a net doping of 10¹⁷ per cm³, in mₑ (BoltzTraP2; the conductivity mass is the harmonic mean of three perpendicular axes; k and [u v w], a lattice direction within 8°, refer to the cell that was run, which may be oblique and unlike the conventional one, and directions in round brackets are Cartesian in its frame; ± is the largest change with a tenth of the k-points left out)
| State | Carriers | Edge's character in the run that relaxed the cell | Edge at k | Valleys there, with spin | Band's width (eV) | Conductivity mass | Lightest | Heaviest | Density-of-states mass |
| --- | --- | --- | --- | --- | --- | --- | --- | --- | --- |
| F2-1 | holes | F p 47%, Sn s 33%, Sn p 15% | (0.292, −0.354, −0.083) | 4 | 0.13 | 6.70 ± 0.10 | 2.3 along [1 0 0] | over 30 along (0.00, 0.99, −0.14) | 10 |
| F2-1 | electrons | Sn p 56%, F p 21%, Sn s 11% | (0.083, 0.083, 0.25), in a valley that is flat to 3 meV as far as (0, 0, 0) | 2 | 0.34 | 4.88 ± 0.02 | 1.7 along [1 0 0] | over 30 along (0.00, −0.01, 1.00) | 8.1 |
| F2-7 | holes | F p 47%, Sn s 34%, Sn p 15% | (0.312, −0.292, −0.111) | 4 | 0.13 | 7.31 ± 0.07 | 2.5 along [1 0 0] | over 30 along [−1 2 0] | 10 |
| F2-7 | electrons | Sn p 55%, F p 21%, Sn s 11% | (0, 0, 0.5) | 2 | 0.32 | 4.94 ± 0.03 | 1.7 along [1 0 0] | over 30 along (0.00, −0.01, 1.00) | 8.3 |

The undoped crystal, with the gap for atoms at rest widened by 2.43 eV, as the dielectric-dependent hybrid of r²SCAN widens it
| State | T (K) | Gap (eV) | N_c (per cm³) | N_v (per cm³) | Carriers of each kind (per cm³) |
| --- | --- | --- | --- | --- | --- |
| F2-1 | 300 | 5.39 | 5.7×10²⁰ | 8.4×10²⁰ | 4.0×10⁻²⁵ |
| F2-1 | 600 | 5.39 | 8.1×10²⁰ | 1.2×10²¹ | 0.024 |
| F2-1 | 900 | 5.39 | 9.6×10²⁰ | 1.4×10²¹ | 9.7×10⁵ |
| F2-7 | 300 | 5.42 | 6.0×10²⁰ | 8.3×10²⁰ | 2.3×10⁻²⁵ |
| F2-7 | 600 | 5.42 | 8.4×10²⁰ | 1.2×10²¹ | 0.018 |
| F2-7 | 900 | 5.42 | 1.0×10²¹ | 1.4×10²¹ | 8.1×10⁵ |

Means over the polymorph's orderings, by the shares that they stand for at 300 K
| Quantity | Mean | Least | Most | Share covered |
| --- | --- | --- | --- | --- |
| Holes' conductivity mass (mₑ) | 7.10 ± 0.08 | 6.70 | 7.31 | 0.84 |
| Electrons' conductivity mass (mₑ) | 4.92 ± 0.03 | 4.88 | 4.94 | 0.84 |

No mobility from the Boltzmann equation
For holes in F2-1 and F2-7: The holes' conductivity mass is over 3 electron masses, so they would go only about an atomic spacing between collisions, and band transport doesn't describe them.
For electrons in F2-1 and F2-7: The electrons' conductivity mass is over 3 electron masses, so they would go only about an atomic spacing between collisions, and band transport doesn't describe them.

Wall time and hardware
VASP, r²SCAN, the density and the bands at 128 k-points, with their fit; 60 atoms; 14860 s on 60 CPUs (AMD EPYC)
BoltzTraP2, four fits of the bands with their transport sums; 60 atoms; 6 s on 4 CPUs (AMD EPYC)
BoltzTraP2, one fit with the sums for the Hall factor; 60 atoms; 2 s on 16 CPUs (AMD EPYC)
